# Inelastic neutron scattering: TiBe2Se3O10, polymorph S6

The nominal charges in TiBe2Se3O10 are Ti +4, Be +2, Se +4 and O -2.

Inelastic neutron scattering of polymorph S6: peaks of a powder's coherent one-phonon spectrum at 20 K, from the learned potential's phonons, averaged over Q from 2 to 10 1/Å
A peak is a bin, 1.30 meV wide, that stands over three combined standard errors above the dip between it and any higher one. The search starts after the first bin that lies wholly above 0.1 THz, and at most the ten highest are listed.
| Energy (meV) | THz | S (fm² per meV and atom) | Standard error of S over ten batches of directions |
| --- | --- | --- | --- |
| 4.5 | 1.10 | 0.2730 | ±0.0092 |
| 17.5 | 4.23 | 0.1019 | ±0.0023 |
| 25.3 | 6.11 | 0.0604 | ±0.0016 |
| 31.8 | 7.68 | 0.0560 | ±0.0012 |
| 40.8 | 9.87 | 0.0421 | ±0.0011 |
| 46.0 | 11.12 | 0.0474 | ±0.0014 |
| 53.8 | 13.01 | 0.0398 | ±0.0005 |
| 68.0 | 16.45 | 0.0493 | ±0.0011 |
| 75.8 | 18.33 | 0.0475 | ±0.0013 |
| 90.1 | 21.78 | 0.0435 | ±0.0011 |

Limits and warnings
The bars cover the sampling alone. Incoherent scattering, absorption, scattering by several phonons and the modes' widths are left out, as is which Q and E an instrument can reach.
With the force constants interpolated between the supercell's own wave vectors, S6 has imaginary modes down to 0.41i THz, which are left out of any sum that meets them. At q = (−1/8, 0, 0) in the conventional cell's reciprocal axes, interpolation gives 0.41i THz, and a supercell that holds that wave vector gives 0.63 THz. So that mode is an artefact of the interpolation. False softness tends to overstate the atoms' thermal motion, and makes other values that hang on the lowest modes less sure.
For Se in S6 41% of the rms force isn't harmonic at 600 K, so that element's motion is rough from there.
No separate long-range electric term is added to the phonons, so the splitting of longitudinal from transverse optical modes is missing at Γ and rough near it.

Wall time and hardware
The phonons, the pair distributions and the neutron spectra together, in the learned potential, for S6 (16 atoms in the cell): 23 s on one H100 and 20 CPU cores, both shared with up to five other calculations.
